# A search for the whole electrode reaction for S1: Sc3Si2As3F32

Its self-consistent runs, the preliminary ones and those for corrections included. Energies and band edges depend on the cutoff and k-points, and different programs and functionals share no zero
| Program | Functional | Cutoff (eV) | Cell | Å³/atom | k-points | Energy (eV) | Pressure (GPa) | Largest force (eV/Å) |
| --- | --- | --- | --- | --- | --- | --- | --- | --- |
| VASP | r2scan+rvv10 (spin) | 500 | As2F10 | 16.792 | 6 | −83.16426 |  | 0.0935 |
| VASP | r2scan+rvv10 | 600 | As2F10 | 13.694 | 6 | −83.36830 | 0.093 | 0.0304 |
| VASP | r2scan+rvv10 | 600 | As2F10 | 13.747 | 6 | −83.36720 | 0.001 | 0.0023 |
| VASP | r2scan+rvv10 | 600 | As2F10 | 13.747 | 18 | −83.36699 | −0.058 | 0.0023 |
| VASP | r2scan+rvv10 (spin) | 500 | Sc2F6 | 16.344 | 10 | −78.19712 |  | 0.0043 |
| VASP | r2scan+rvv10 | 600 | Sc2F6 | 14.097 | 6 | −78.24204 | 0.224 | 0.0119 |
| VASP | r2scan+rvv10 | 600 | Sc2F6 | 14.116 | 6 | −78.24326 | −0.004 | 0.0006 |
| VASP | r2scan+rvv10 | 600 | Sc2F6 | 14.116 | 32 | −78.24272 | 0.027 | 0.0007 |
| VASP | r2scan+rvv10 (spin) | 500 | Si1F4 | 17.475 | 8 | −36.79528 |  | 0.0254 |
| VASP | r2scan+rvv10 | 600 | Si1F4 | 14.416 | 7 | −36.85606 | 0.001 | 0.0049 |
| VASP | r2scan+rvv10 | 600 | Si1F4 | 14.459 | 8 | −36.85616 | −0.000 | 0.0004 |
| VASP | r2scan+rvv10 | 600 | Si1F4 | 14.459 | 20 | −36.85610 | −0.087 | 0.0003 |
| VASP | r2scan+rvv10 (spin) | 500 | Li6As2 | 15.905 | 10 | −59.47556 |  | 0.0270 |
| VASP | r2scan+rvv10 | 600 | Li6As2 | 15.836 | 8 | −59.46528 | −0.003 | 0.0033 |
| VASP | r2scan+rvv10 | 600 | Li6As2 | 15.836 | 24 | −59.50529 | −0.176 | 0.0012 |
| VASP | r2scan+rvv10 (spin) | 500 | Li1F1 | 8.176 | 20 | −13.27824 |  | 0.0000 |
| VASP | r2scan+rvv10 | 600 | Li1F1 | 7.865 | 16 | −13.28396 | 0.098 | 0.0000 |
| VASP | r2scan+rvv10 | 600 | Li1F1 | 7.865 | 56 | −13.28395 | −0.220 | 0.0000 |
| VASP | r2scan+rvv10 (spin) | 500 | Sc10Si6 | 19.692 | 9 | −201.05551 |  | 0.0221 |
| VASP | r2scan+rvv10 | 600 | Sc10Si6 | 19.494 | 9 | −201.18172 | 0.063 | 0.0014 |
| VASP | r2scan+rvv10 (spin) | 500 | Sc10Si6 | 19.494 | 16 | −201.02276 |  | 0.0062 |
| VASP | r2scan+rvv10 | 500 | Sc10Si6 | 19.494 | 16 | −201.02110 |  | 0.0128 |
| VASP | r2scan+rvv10 | 600 | Sc10Si6 | 19.494 | 20 | −201.14493 | 0.074 | 0.0135 |
| VASP | r2scan+rvv10 (spin) | 500 | Li3Sc3Si3 | 17.363 | 9 | −84.40153 |  | 0.0787 |
| VASP | r2scan+rvv10 | 600 | Li3Sc3Si3 | 16.982 | 16 | −84.47369 | −0.009 | 0.0133 |
| VASP | r2scan+rvv10 (spin) | 500 | Li3Sc3Si3 | 16.982 | 25 | −84.42565 |  | 0.0123 |
| VASP | r2scan+rvv10 | 500 | Li3Sc3Si3 | 16.982 | 25 | −84.42565 |  | 0.0135 |
| VASP | r2scan+rvv10 | 600 | Li3Sc3Si3 | 16.982 | 42 | −84.47922 | −0.025 | 0.0100 |
